# A search for the first reaction for F1-4: Cs5NaSb2O8

Its self-consistent runs, the preliminary ones and those for corrections included. Energies and band edges depend on the cutoff and k-points, and different programs and functionals share no zero
| Program | Functional | Cutoff (eV) | Cell | Å³/atom | k-points | Energy (eV) | Pressure (GPa) | Largest force (eV/Å) |
| --- | --- | --- | --- | --- | --- | --- | --- | --- |
| VASP | r2scan+rvv10 (spin) | 500 | Cs12Sb4O16 | 25.550 | 5 | −564.87356 |  | 0.0951 |
| VASP | r2scan+rvv10 | 600 | Cs12Sb4O16 | 24.922 | 3 | −564.91133 | −0.054 | 0.0094 |
| VASP | r2scan+rvv10 | 600 | Cs12Sb4O16 | 24.922 | 12 | −564.92032 | −0.058 | 0.0087 |
| VASP | r2scan+rvv10 (spin) | 500 | Na6Sb2O8 | 12.112 | 14 | −146.60357 |  | 0.0642 |
| VASP | r2scan+rvv10 | 600 | Na6Sb2O8 | 11.930 | 8 | −146.61776 | −0.022 | 0.0168 |
| VASP | r2scan+rvv10 | 600 | Na6Sb2O8 | 11.930 | 40 | −146.62027 | −0.018 | 0.0121 |
| VASP | r2scan+rvv10 (spin) | 500 | Sr4Ti3O10 | 12.629 | 6 | −239.85817 |  | 0.1209 |
| VASP | r2scan+rvv10 | 600 | Sr4Ti3O10 | 12.515 | 6 | −239.90950 | 0.061 | 0.0112 |
| VASP | r2scan+rvv10 | 600 | Sr4Ti3O10 | 12.515 | 21 | −239.91451 | 0.033 | 0.0123 |
| VASP | r2scan+rvv10 (spin) | 500 | Sr3Ti6O15 | 12.207 | 9 | −317.57093 |  | 0.1119 |
| VASP | r2scan+rvv10 | 600 | Sr3Ti6O15 | 12.085 | 6 | −317.65972 | 0.056 | 0.0210 |
| VASP | r2scan+rvv10 | 600 | Sr3Ti6O15 | 12.085 | 29 | −317.66155 | 0.043 | 0.0216 |
| VASP | r2scan+rvv10 (spin) | 500 | Sr2Ti2O6 | 11.924 | 12 | −138.81966 |  | 0.0113 |
| VASP | r2scan+rvv10 | 600 | Sr2Ti2O6 | 11.824 | 6 | −138.82497 | 0.016 | 0.0024 |
| VASP | r2scan+rvv10 | 600 | Sr2Ti2O6 | 11.824 | 27 | −138.84486 | −0.048 | 0.0079 |
| VASP | r2scan+rvv10 (spin) | 500 | Sr1Ti1O3 | 11.953 | 10 | −69.40312 |  | 0.0000 |
| VASP | r2scan+rvv10 | 600 | Sr1Ti1O3 | 11.838 | 8 | −69.41025 | 0.042 | 0.0000 |
| VASP | r2scan+rvv10 | 600 | Sr1Ti1O3 | 11.838 | 28 | −69.42068 | −0.004 | 0.0000 |
| VASP | r2scan+rvv10 (spin) | 500 | Sr4Ti4O12 | 11.917 | 10 | −277.63414 |  | 0.0083 |
| VASP | r2scan+rvv10 | 600 | Sr4Ti4O12 | 11.824 | 8 | −277.65443 | 0.029 | 0.0086 |
| VASP | r2scan+rvv10 | 600 | Sr4Ti4O12 | 11.824 | 26 | −277.68853 | −0.005 | 0.0086 |
| VASP | r2scan+rvv10 (spin) | 500 | Cs4Ti2O6 | 19.835 | 8 | −201.52707 |  | 0.0416 |
| VASP | r2scan+rvv10 | 600 | Cs4Ti2O6 | 19.375 | 7 | −201.55895 | 0.018 | 0.0075 |
| VASP | r2scan+rvv10 | 600 | Cs4Ti2O6 | 19.375 | 24 | −201.56334 | 0.022 | 0.0091 |
| VASP | r2scan+rvv10 (spin) | 500 | Sr4Sb4O14 | 13.679 | 6 | −312.87993 |  | 0.0272 |
| VASP | r2scan+rvv10 | 600 | Sr4Sb4O14 | 13.565 | 6 | −312.89056 | 0.011 | 0.0044 |
| VASP | r2scan+rvv10 | 600 | Sr4Sb4O14 | 13.565 | 18 | −312.89212 | −0.008 | 0.0035 |
| VASP | r2scan+rvv10 (spin) | 500 | Na2Sr6Sb2O12 | 14.526 | 6 | −301.99181 |  | 0.0624 |
| VASP | r2scan+rvv10 | 600 | Na2Sr6Sb2O12 | 14.383 | 6 | −302.01070 | 0.012 | 0.0047 |
| VASP | r2scan+rvv10 | 600 | Na2Sr6Sb2O12 | 14.383 | 14 | −302.01061 | 0.001 | 0.0045 |
| VASP | r2scan+rvv10 (spin) | 500 | Na2Sr8Sb6O24 | 13.377 | 6 | −550.70574 |  | 0.0382 |
| VASP | r2scan+rvv10 | 600 | Na2Sr8Sb6O24 | 13.247 | 5 | −550.74615 | −0.061 | 0.0105 |
| VASP | r2scan+rvv10 | 600 | Na2Sr8Sb6O24 | 13.247 | 14 | −550.74821 | −0.010 | 0.0082 |
